# The filling of voids for S24: TiMn2Se4O2

Its self-consistent runs, the preliminary ones and those for corrections included. Energies and band edges depend on the cutoff and k-points, and different programs and functionals share no zero
| Program | Functional | Cutoff (eV) | Cell | Å³/atom | k-points | Energy (eV) | Pressure (GPa) | Largest force (eV/Å) |
| --- | --- | --- | --- | --- | --- | --- | --- | --- |
| VASP | r2scan+rvv10 (spin) | 600 | Mn4Ti2O4Se8 | 20.174 | 14 | −255.99374 | −0.002 | 0.0177 |
| VASP | r2scan+rvv10 (spin) | 500 | Mn4Ti2O4Se8Li1 | 19.282 | 10 | −261.90493 |  | 0.8265 |
| VASP | r2scan+rvv10 (spin) | 600 | Mn4Ti2O4Se8Li1 | 18.658 | 14 | −262.23801 | −0.007 | 0.0176 |
| VASP | r2scan+rvv10 (spin) | 500 | Mn4Ti2O4Se8Li1 | 19.866 | 7 | −261.45640 |  | 0.4988 |
| VASP | r2scan+rvv10 (spin) | 600 | Mn4Ti2O4Se8Li1 | 19.743 | 14 | −261.97102 | −0.014 | 0.0373 |
| VASP | r2scan+rvv10 (spin) | 600 | Mn4Ti2O4Se8Li1 | 19.740 | 14 | −261.97136 | −0.025 | 0.0288 |
| VASP | r2scan+rvv10 (spin) | 500 | Mn4Ti2O4Se8Li1 | 18.658 | 10 | −262.16365 |  | 0.0826 |
| VASP | r2scan+rvv10 (spin) | 600 | Mn4Ti2O4Se8Li1 | 18.667 | 30 | −262.24461 | 0.035 | 0.0077 |
| VASP | r2scan+rvv10 (spin) | 500 | Mn4Ti2O4Se8Li1 | 18.667 | 38 | −262.08218 |  | 0.3498 |
| VASP | r2scan+rvv10 (spin) | 500 | Mn4Ti2O4Se8Li1 | 18.667 | 38 | −262.18672 |  | 0.0619 |
| VASP | r2scan+rvv10 (spin) | 500 | Mn8Ti4O8Se16Li2 | 18.667 | 19 | −524.19576 |  | 0.2061 |
| VASP | r2scan+rvv10 (spin) | 500 | Mn4Ti2O4Se8Li1 | 18.667 | 38 | −262.18950 |  | 0.0595 |
| VASP | r2scan+rvv10 (spin) | 500 | Mn4Ti2O4Se8Li1 | 18.667 | 38 | −262.17796 |  | 0.1393 |
| VASP | r2scan+rvv10 (spin) | 500 | Mn4Ti2O4Se8Li1 | 18.667 | 38 | −262.16797 |  | 0.3947 |
| VASP | r2scan+rvv10 (spin) | 500 | Mn4Ti2O4Se8Li1 | 18.667 | 38 | −262.18199 |  | 0.1204 |
| VASP | r2scan+rvv10 (spin) | 500 | Mn8Ti4O8Se16Li2 | 18.667 | 19 | −524.42633 |  | 0.1023 |
| VASP | r2scan+rvv10 (spin) | 500 | Mn8Ti4O8Se16Li2 | 18.667 | 20 | −524.17969 |  | 0.1868 |
| VASP | r2scan+rvv10 (spin) | 500 | Mn8Ti4O8Se16Li2 | 18.667 | 19 | −524.17418 |  | 0.1361 |
| VASP | r2scan+rvv10 (spin) | 500 | Mn8Ti4O8Se16Li2 | 18.667 | 20 | −524.13546 |  | 0.1446 |
| VASP | r2scan+rvv10 (spin) | 500 | Mn8Ti4O8Se16Li2 | 18.667 | 19 | −524.13837 |  | 0.1687 |
| VASP | r2scan+rvv10 (spin) | 500 | Mn8Ti4O8Se16Li2 | 18.667 | 19 | −524.12245 |  | 0.2040 |
| VASP | r2scan+rvv10 (spin) | 500 | Mn8Ti4O8Se16Li2 | 18.667 | 19 | −524.19070 |  | 0.2054 |
| VASP | r2scan+rvv10 (spin) | 500 | Mn4Ti2O4Se8Li1 | 18.667 | 38 | −262.11980 |  | 0.1472 |
| VASP | r2scan+rvv10 (spin) | 500 | Mn4Ti2O4Se8Li1 | 18.667 | 38 | −262.09073 |  | 0.3180 |
| VASP | r2scan+rvv10 (spin) | 500 | Mn4Ti2O4Se8Li1 | 18.667 | 38 | −262.10106 |  | 0.3772 |
| VASP | r2scan+rvv10 (spin) | 600 | Mn4Ti2O4Se8Li1 | 18.667 | 82 | −262.25074 | 0.122 | 0.0495 |
| VASP | r2scan+rvv10 (spin) | 600 | Mn4Ti2O4Se8Li1 | 18.680 | 30 | −262.24430 | 0.019 | 0.0180 |
| VASP | r2scan+rvv10 (spin) | 600 | Mn4Ti2O4Se8Li1 | 18.680 | 86 | −262.24827 | 0.072 | 0.0242 |
| VASP | r2scan+rvv10 (spin) | 600 | Mn8Ti4O8Se16Li2 | 18.667 | 44 | −524.54684 | 0.037 | 0.1036 |
| VASP | r2scan+rvv10 (spin) | 600 | Mn8Ti4O8Se16Li2 | 18.690 | 44 | −524.55114 | 0.012 | 0.0090 |
| VASP | r2scan+rvv10 (spin) | 600 | Mn4Ti2O4Se8Li1 | 18.667 | 86 | −262.25121 | 0.126 | 0.0631 |
| VASP | r2scan+rvv10 (spin) | 500 | Li2Se1 | 17.959 | 10 | −26.54861 |  | 0.0000 |
| VASP | r2scan+rvv10 | 600 | Li2Se1 | 17.710 | 8 | −26.54874 | −0.004 | 0.0000 |
| VASP | r2scan+rvv10 | 600 | Li2Se1 | 17.710 | 20 | −26.55889 | −0.231 | 0.0000 |
| VASP | r2scan+rvv10 (spin) | 500 | Mn1Se2 | 23.133 | 12 | −46.33498 |  | 0.1024 |
| VASP | r2scan+rvv10 (spin) | 600 | Mn1Se2 | 21.075 | 24 | −46.42053 | 0.019 | 0.0090 |
| VASP | r2scan+rvv10 (spin) | 600 | Mn1Se2 | 21.016 | 24 | −46.42048 | 0.023 | 0.0014 |
| VASP | r2scan+rvv10 (spin) | 500 | Mn2Se4 | 21.016 | 86 | −92.72496 |  | 0.0471 |
| VASP | r2scan+rvv10 (spin) | 500 | Mn1Se2 | 21.016 | 69 | −46.42782 |  | 0.0381 |
| VASP | r2scan+rvv10 (spin) | 500 | Mn1Se2 | 21.016 | 56 | −46.43065 |  | 0.0241 |
| VASP | r2scan+rvv10 (spin) | 500 | Mn2Se4 | 21.016 | 27 | −92.81032 |  | 0.0787 |
| VASP | r2scan+rvv10 (spin) | 500 | Mn1Se2 | 21.016 | 54 | −46.43150 |  | 0.0243 |
| VASP | r2scan+rvv10 (spin) | 500 | Mn2Se4 | 21.016 | 92 | −92.70565 |  | 0.0326 |
| VASP | r2scan+rvv10 (spin) | 600 | Mn1Se2 | 21.016 | 238 | −46.43953 | 0.048 | 0.0214 |
| VASP | r2scan+rvv10 (spin) | 500 | Mn1Se2 | 23.133 | 44 | −46.38756 |  | 0.0525 |
| VASP | r2scan+rvv10 (spin) | 500 | Mn2Se4 | 23.133 | 78 | −92.66646 |  | 0.1412 |
| VASP | r2scan+rvv10 (spin) | 500 | Mn1Se2 | 23.133 | 58 | −46.38562 |  | 0.0495 |
| VASP | r2scan+rvv10 (spin) | 500 | Ti4O8 | 10.222 | 16 | −146.40333 |  | 0.0331 |
| VASP | r2scan+rvv10 | 600 | Ti4O8 | 10.145 | 12 | −146.45188 | 0.024 | 0.0082 |
| VASP | r2scan+rvv10 | 600 | Ti4O8 | 10.145 | 39 | −146.45347 | 0.033 | 0.0082 |
| VASP | r2scan+rvv10 (spin) | 500 | Li1Mn2Se3 | 19.087 | 15 | −84.61452 |  | 0.0535 |
| VASP | r2scan+rvv10 (spin) | 600 | Li1Mn2Se3 | 18.930 | 19 | −84.67413 | −0.018 | 0.0047 |
| VASP | r2scan+rvv10 (spin) | 500 | Li1Mn2Se3 | 18.930 | 42 | −84.47475 |  | 0.0374 |
| VASP | r2scan+rvv10 (spin) | 500 | Li1Mn2Se3 | 18.930 | 42 | −84.65369 |  | 0.0488 |
| VASP | r2scan+rvv10 (spin) | 500 | Li2Mn4Se6 | 18.930 | 39 | −168.64500 |  | 0.1587 |
| VASP | r2scan+rvv10 (spin) | 500 | Li1Mn2Se3 | 18.930 | 51 | −84.65439 |  | 0.0550 |
| VASP | r2scan+rvv10 (spin) | 500 | Li2Mn4Se6 | 18.930 | 30 | −168.87264 |  | 0.0916 |
| VASP | r2scan+rvv10 (spin) | 500 | Li2Mn4Se6 | 18.930 | 30 | −169.30313 |  | 0.1149 |
| VASP | r2scan+rvv10 (spin) | 500 | Li2Mn4Se6 | 18.930 | 46 | −169.04973 |  | 0.2685 |
| VASP | r2scan+rvv10 (spin) | 500 | Li1Mn2Se3 | 18.930 | 59 | −84.66010 |  | 0.0305 |
| VASP | r2scan+rvv10 (spin) | 500 | Li2Mn4Se6 | 18.930 | 39 | −169.28450 |  | 0.1092 |
| VASP | r2scan+rvv10 (spin) | 500 | Li1Mn2Se3 | 18.930 | 48 | −84.65952 |  | 0.0238 |
| VASP | r2scan+rvv10 (spin) | 500 | Li2Mn4Se6 | 18.930 | 46 | −168.64646 |  | 0.1249 |
| VASP | r2scan+rvv10 (spin) | 600 | Li1Mn2Se3 | 18.930 | 77 | −84.67990 | 0.022 | 0.0458 |
| VASP | r2scan+rvv10 (spin) | 500 | Mn3Se6Li1 | 21.257 | 5 | −145.04677 |  | 0.1507 |
| VASP | r2scan+rvv10 (spin) | 600 | Mn3Se6Li1 | 19.746 | 7 | −145.26696 | 0.031 | 0.0063 |
| VASP | r2scan+rvv10 (spin) | 600 | Mn3Se6Li1 | 19.781 | 7 | −145.26668 | 0.006 | 0.0092 |
| VASP | r2scan+rvv10 (spin) | 500 | Mn3Se6Li1 | 19.781 | 24 | −145.14605 |  | 0.2544 |
| VASP | r2scan+rvv10 (spin) | 500 | Mn3Se6Li1 | 19.781 | 24 | −145.29276 |  | 0.0279 |
| VASP | r2scan+rvv10 (spin) | 500 | Mn6Se12Li2 | 19.781 | 31 | −290.00751 |  | 0.1274 |
| VASP | r2scan+rvv10 (spin) | 500 | Mn3Se6Li1 | 19.781 | 28 | −145.28523 |  | 0.0381 |
| VASP | r2scan+rvv10 (spin) | 500 | Mn3Se6Li1 | 19.781 | 24 | −145.12541 |  | 0.1583 |
| VASP | r2scan+rvv10 (spin) | 600 | Mn3Se6Li1 | 19.781 | 38 | −145.31706 | −0.010 | 0.0234 |
| VASP | r2scan+rvv10 (spin) | 500 | Mn3Se6Li1 | 21.257 | 19 | −145.14515 |  | 0.0871 |
| VASP | r2scan+rvv10 (spin) | 500 | Mn3Se6Li1 | 21.257 | 19 | −145.11674 |  | 0.0601 |
| VASP | r2scan+rvv10 (spin) | 500 | Mn6Se12Li2 | 21.257 | 31 | −290.04857 |  | 0.1716 |
| VASP | r2scan+rvv10 (spin) | 500 | Mn3Se6Li1 | 21.257 | 28 | −145.16094 |  | 0.1018 |
| VASP | r2scan+rvv10 (spin) | 500 | Ti2O4 | 10.403 | 15 | −73.14892 |  | 0.0108 |
| VASP | r2scan+rvv10 | 600 | Ti2O4 | 10.331 | 12 | −73.17050 | 0.100 | 0.0048 |
| VASP | r2scan+rvv10 | 600 | Ti2O4 | 10.331 | 42 | −73.17343 | 0.074 | 0.0068 |
| VASP | r2scan+rvv10 (spin) | 600 | Mn8Ti4O8Se16Li2 | 18.690 | 44 | −524.55112 | 0.028 | 0.0076 |
